# Phonons of CsNiF3 in DFT: Cs3MgZnNiF9

Calculated with VASP (r²SCAN+rVV10) and phonopy.

## The displacements

| Run | Atom | Displacement (Å) | Energy above the undisplaced cell (meV) | Restoring force over displacement (eV/Å²) | Electronic steps |
| --- | --- | --- | --- | --- | --- |
| 1 | F 1 | 0.0000 −0.0138 −0.0145 | 1.77 | 6.411 | 25 |
| 2 | F 1 | −0.0120 −0.0069 0.0145 | 0.59 | 2.365 | 25 |
| 3 | F 13 | 0.0120 −0.0069 0.0145 | 1.42 | 5.253 | 22 |
| 4 | F 13 | 0.0000 −0.0138 −0.0145 | 2.32 | 7.844 | 26 |
| 5 | Ni 37 | 0.0000 −0.0138 −0.0145 | 3.70 | 17.644 | 23 |
| 6 | Ni 41 | 0.0000 −0.0138 −0.0145 | 3.23 | 12.719 | 26 |
| 7 | Cs 49 | 0.0000 −0.0138 −0.0145 | 0.92 | 3.039 | 25 |
| 8 | Cs 53 | 0.0000 −0.0138 −0.0145 | 1.31 | 3.010 | 23 |
| 9 | F 13 | −0.0120 0.0069 −0.0145 | 1.69 | 5.438 | 25 |
| 10 | F 13 | −0.0000 0.0138 0.0145 | 1.56 | 8.545 | 22 |
| 11 | Ni 41 | −0.0000 0.0138 0.0145 | 2.72 | 14.692 | 21 |
| 12 | Cs 53 | −0.0000 0.0138 0.0145 | 0.51 | 3.002 | 23 |
| 13 | F 1 | −0.0000 0.0138 0.0145 | 1.78 | 6.441 | 22 |
| 14 | F 1 | 0.0120 0.0069 −0.0145 | 0.59 | 2.356 | 22 |
| 15 | Ni 37 | −0.0000 0.0138 0.0145 | 3.70 | 17.657 | 22 |
| 16 | Cs 49 | −0.0000 0.0138 0.0145 | 0.92 | 3.034 | 21 |

## The run that the report quotes

```
DAV:  16    -0.722376959695E+03   -0.15696E-02   -0.20758E-02  2824   0.120E+00    0.318E-01
DAV:  17    -0.722375982958E+03    0.97674E-03   -0.30814E-03  2552   0.629E-01    0.191E-01
DAV:  18    -0.722376027818E+03   -0.44860E-04   -0.41415E-03  2584   0.557E-01    0.107E-01
DAV:  19    -0.722375855188E+03    0.17263E-03   -0.10865E-03  2632   0.310E-01    0.399E-02
DAV:  20    -0.722375851287E+03    0.39011E-05   -0.10721E-04  2400   0.127E-01    0.156E-02
DAV:  21    -0.722375858741E+03   -0.74546E-05   -0.13753E-05  1648   0.444E-02    0.115E-02
DAV:  22    -0.722375860039E+03   -0.12974E-05   -0.67513E-06  1336   0.392E-02
   1 F= -.72237586E+03 E0= -.72237586E+03  d E =-.128954E-15  mag=    23.9999
```

```
  FREE ENERGIE OF THE ION-ELECTRON SYSTEM (eV)
  ---------------------------------------------------
  free  energy   TOTEN  =      -722.37586004 eV

  energy  without entropy=     -722.37586004  energy(sigma->0) =     -722.37586004
 POSITION                                       TOTAL-FORCE (eV/Angst)
 -----------------------------------------------------------------------------------
     -1.52339     -7.91578      0.00000        -0.006009     -0.002630     -0.006496
      1.52339     -6.15672      7.37385        -0.005766     -0.002747     -0.005741
      1.52339     -2.63859      0.00000         0.000681      0.000381      0.000273
      4.57018     -7.91578      0.00000         0.000821      0.000185      0.000374
     -4.57018     -7.91578      0.00000        -0.000821      0.000185      0.000374
     -1.52339     -6.15672      7.37385         0.005766     -0.002747     -0.005741
     -1.52339     -2.63859      0.00000        -0.000681      0.000381      0.000273
      1.52339     -7.91578      0.00000         0.006009     -0.002630     -0.006496
     -3.04678     -3.51812      7.37385        -0.000042     -0.002587     -0.001190
      0.00000     -8.79531      7.37385        -0.000000      0.006892     -0.004799
      0.00000     -5.27719      0.00000        -0.000000      0.007189     -0.004516
      3.04678     -3.51812      7.37385         0.000042     -0.002587     -0.001190
     -0.00000     -8.54824      2.37023        -0.000000      0.088558      0.073046
     -3.04679     -3.27105      2.37023         0.000285      0.011903      0.016176
      3.04678     -3.27105      2.37023        -0.000285      0.011903      0.016176
     -0.00000     -5.03012     -5.00362        -0.000000      0.013713      0.016163
     -1.73737    -11.55744      2.37023        -0.011705     -0.008853      0.014822
     -4.78415     -6.28025      2.37023        -0.010779     -0.004287      0.016105
      1.30942     -6.28025      2.37023        -0.020918      0.003627      0.043806
     -1.73737     -8.03932     -5.00362        -0.010471     -0.007425      0.015397
     -1.30943     -6.28025      2.37023         0.020918      0.003627      0.043806
      1.73736    -11.55744      2.37023         0.011705     -0.008853      0.014822
      1.73736     -8.03932     -5.00362         0.010471     -0.007425      0.015397
      4.78414     -6.28025      2.37023         0.010779     -0.004287      0.016105
     -1.73736     -6.03318     12.37748        -0.010603      0.004407     -0.016867
     -4.78414     -7.79224      5.00362        -0.010122      0.007335     -0.015558
      1.30943     -7.79224      5.00362        -0.000532      0.015594      0.010635
     -1.73736     -2.51506      5.00362        -0.009473      0.002892     -0.017413
     -3.04678    -10.80144      5.00362        -0.000522     -0.013304     -0.016157
      0.00000     -9.04238     12.37748         0.000000     -0.010785     -0.016220
      0.00000     -5.52426      5.00362        -0.000000      0.076152      0.052286
      3.04679    -10.80144      5.00362         0.000522     -0.013304     -0.016157
     -1.30942     -7.79224      5.00362         0.000532      0.015594      0.010635
      1.73737     -6.03318     12.37748         0.010603      0.004407     -0.016867
      1.73737     -2.51506      5.00362         0.009473      0.002892     -0.017413
      4.78415     -7.79224      5.00362         0.010122      0.007335     -0.015558
      0.00000     -7.02244      3.70140         0.000000     -0.174093     -0.321988
     -3.04678     -1.75906      3.68693        -0.001010      0.002437      0.000051
      3.04678     -1.75906      3.68693         0.001010      0.002437      0.000051
      0.00000     -3.51812     -3.68693         0.000000     -0.002279     -0.001007
      0.00000     -7.03625      6.35437        -0.000000     -0.021966      0.090392
     -3.04678     -8.79531     -1.01948         0.002230      0.003221      0.034110
      3.04678     -8.79531     -1.01948        -0.002230      0.003221      0.034110
      0.00000     -3.51813     -1.01948        -0.000000     -0.004329      0.031435
     -3.04678     -5.27718      8.39333        -0.002214      0.002706     -0.027563
      0.00000    -10.55437      8.39333         0.000000     -0.004597     -0.029894
     -0.00000     -7.03624      1.01948        -0.000000     -0.021023      0.027937
      3.04679     -5.27718      8.39333         0.002214      0.002706     -0.027563
     -3.04678     -5.27719      0.00000         0.003466     -0.003444      0.001685
      0.00000     -3.51812      7.37385        -0.000000      0.009228      0.008338
      0.00000     -0.00000      0.00000         0.000000      0.000976      0.000538
      3.04678     -5.27719      0.00000        -0.003466     -0.003444      0.001685
     -3.04678     -8.79531      2.62075         0.009380      0.002113      0.025876
      0.00000     -7.03625      9.99460         0.000000      0.000383      0.028270
      0.00000     -3.51812      2.62075        -0.000000      0.004010      0.020461
      3.04678     -8.79531      2.62075        -0.009380      0.002113      0.025876
     -0.00000    -10.55437      4.75310        -0.000000      0.003846     -0.033371
     -3.04678     -5.27719      4.75310        -0.009592      0.002296     -0.028016
      3.04678     -5.27719      4.75310         0.009592      0.002296     -0.028016
      0.00000     -7.03625     -2.62075         0.000000      0.000485     -0.025688
 -----------------------------------------------------------------------------------
    total drift:                               -0.000018      0.009920      0.001609
```

## Frequencies at the wave vectors that the supercell holds, in THz

(0.500, 0.000, 0.500): 1.73 1.88 1.91 1.92 1.98 2.21 2.34 2.62 2.70 2.94 3.14 3.60 3.69 4.06 4.53 4.72 4.74 4.75 5.09 5.75 5.77 6.19 6.25 6.61 6.79 7.43 7.91 8.02 8.08 8.13 8.32 8.66 9.14 9.20 10.13 10.41 11.07 11.10 11.24 11.84 12.20 12.85 13.23 13.33 13.88

Further known sources of error: the electrons' incomplete convergence; the phonons' missing dipole–dipole term.
